# The study of a defect in HSE06 for F1-1: RbMg2Tl4HgI10

Its self-consistent runs, the preliminary ones and those for corrections included. Energies and band edges depend on the cutoff and k-points, and different programs and functionals share no zero. A gap that is reported also takes in k-points off these meshes
| Program | Functional | Cutoff (eV) | Cell | Å³/atom | k-points | Energy (eV) | Band edges on its mesh (eV) | Pressure (GPa) | Largest force (eV/Å) |
| --- | --- | --- | --- | --- | --- | --- | --- | --- | --- |
| Our DFT code | r2scan+rvv10 | 500 | Rb2Tl8Mg4Hg2I20 | 39.018 | 6 | −284101.50710 | 4.5146 6.9727 | −0.173 | 0.0614 |
| Our DFT code | r2scan+rvv10 | 500 | Rb2Tl8Mg4Hg2I20 | 38.519 | 6 | −284101.53074 | 4.6531 7.0855 | −0.000 | 0.0015 |
| Our DFT code | r2scan+rvv10 | 500 | Rb2Tl8Mg4Hg2I20 | 38.519 | 15 | −284101.53538 | 4.6489 7.1018 | −0.003 | 0.0018 |
| Our DFT code | r2scan (the frozen core as stored) | 500 | Rb2Tl8Mg4Hg2I20 | 38.519 | 6 | −284181.04957 | 4.6737 7.1227 | 0.743 | 0.0311 |
| Our DFT code | r2scan (the frozen core as stored) | 500 | Rb2Tl8Mg4Hg2I20 | 38.519 | 15 | −284181.05397 | 4.6693 7.1381 | 0.740 | 0.0311 |
| Our DFT code | r2scan (the frozen core as stored) | 500 | Rb2Tl8Mg4Hg2I20 | 38.519 | 15 | −284181.05397 | 4.6693 7.1381 |  |  |
| Our DFT code | hse06 (the frozen core as stored) | 500 | Rb2Tl8Mg4Hg2I20 | 38.519 | 3 | −283834.12236 | 4.3835 7.3529 |  |  |
| Our DFT code | r2scan (the frozen core as stored) | 500 | Rb2Tl8Mg4Hg2I20 | 38.519 | 9 | −284181.05382 | 4.6882 7.1703 | 0.740 | 0.0311 |
| VASP | r2scan | 330 | Rb2Tl8Mg4Hg2I20 | 38.519 | 9 | −1094.20495 |  | 0.592 | 0.0997 |
| VASP | r2scan+rvv10 | 330 | Rb2Tl8Mg4Hg2I20 | 38.519 | 9 | −1084.80758 |  | −0.032 | 0.0941 |
| Our DFT code | r2scan | 500 | Rb2Tl8Mg4Hg2I20 | 38.519 | 6 | −284181.10400 | 4.6727 7.1229 | 0.744 | 0.0308 |
| Our DFT code | r2scan | 500 | Rb2Tl8Mg4Hg2I20 | 38.519 | 15 | −284181.10840 | 4.6683 7.1384 | 0.741 | 0.0309 |
| Our DFT code | r2scan | 500 | Rb2Tl8Mg4Hg2I20 | 38.519 | 6 | −284181.10400 | 4.6727 7.1229 |  |  |
| Our DFT code | r2scan | 500 | Rb2Tl8Mg4Hg2I20 | 38.519 | 8 | −284181.10842 | 4.7007 7.1228 |  |  |

Its other runs
| Program | Run | Functional | Cutoff or basis | Atoms | k-mesh | Charge | Energy (eV) | Levels round the gap (eV) |
| --- | --- | --- | --- | --- | --- | --- | --- | --- |
| VASP | supercell | pbesol | 300 eV | 72 | one point |  | −188.99672 | 1.334 1.352 3.691 3.894 |
| VASP | supercell | pbesol | 300 eV | 71 | one point | +1 | −189.04102 | 1.217 1.232 3.557 3.753 |
| VASP | supercell | pbesol | 300 eV | 71 | one point | +1 | −188.67986 | 1.236 1.273 3.585 3.777 |
| VASP | supercell | pbesol | 300 eV | 71 | one point | +1 | −188.34427 | 1.253 1.261 3.572 3.761 |
| VASP | supercell | pbesol | 300 eV | 71 | one point | +1 | −189.03973 | 1.217 1.232 3.556 3.752 |
| VASP | supercell | pbesol | 300 eV | 71 | one point | +1 | −189.04199 | 1.218 1.234 3.558 3.752 |
| VASP | supercell | pbesol | 300 eV | 71 | one point | +3 | −191.50249 | 1.145 1.166 1.257 3.439 |
| VASP | supercell | pbesol | 300 eV | 71 | one point | +3 | −191.50351 | 1.146 1.167 1.257 3.438 |
| VASP | supercell | pbesol | 300 eV | 71 | one point | +3 | −191.50235 | 1.144 1.166 1.252 3.451 |
| VASP | supercell | pbesol | 300 eV | 71 | one point | -1 | −182.98676 | 1.394 2.394 3.671 4.173 |
| VASP | supercell | pbesol | 300 eV | 71 | one point | -1 | −183.14328 | 1.349 2.118 3.643 4.167 |
| VASP | supercell | pbesol | 300 eV | 71 | one point | -1 | −182.99230 | 1.405 2.370 3.672 4.177 |
| VASP | supercell | pbesol | 300 eV | 71 | one point | +1 | −189.03929 | 1.212 1.228 3.552 3.745 |
| VASP | supercell | pbesol | 300 eV | 71 | one point |  | −185.71968 | 1.310 3.059 3.631 4.188; 1.229 1.342 3.230 3.648 |
| VASP | supercell | pbesol | 300 eV | 71 | one point |  | −185.72525 | 1.309 3.005 3.675 4.186; 1.226 1.342 3.179 3.687 |
| VASP | supercell | pbesol | 300 eV | 71 | one point |  | −185.63552 | 1.286 3.261 3.488 4.189; 1.236 1.303 3.362 3.582 |
| VASP | supercell | pbesol | 300 eV | 71 | one point | +2 | −190.26648 | 1.155 1.193 3.503 3.708; 1.159 1.183 1.228 3.513 |
| VASP | supercell | pbesol | 300 eV | 71 | one point | +2 | −190.26646 | 1.154 1.192 3.508 3.715; 1.158 1.181 1.225 3.518 |
| VASP | supercell | r2scan+rvv10 | 330 eV | 72 | one point |  | −2169.63318 | 1.516 1.536 4.126 4.328 |
| VASP | supercell | r2scan+rvv10 | 330 eV | 71 | one point | +1 | −2147.04193 | 1.403 1.415 4.022 4.212 |
| VASP | supercell | r2scan+rvv10 | 330 eV | 71 | one point | -1 | −2140.14677 | 1.619 2.736 4.154 4.779 |
| VASP | supercell | r2scan+rvv10 | 330 eV | 71 | one point |  | −2143.31114 | 1.509 3.298 4.139 4.787; 1.417 1.562 3.679 4.154 |
| VASP | supercell | pbesol | 300 eV | 72 | one point |  | −188.98953 | 1.333 1.355 3.686 3.887 |
| VASP | supercell | hse06 | 330 eV | 71 | one point | +1 | −205.66371 | 1.103 1.144 4.299 4.511 |
| VASP | supercell | hse06 | 330 eV | 72 | one point |  | −205.58041 | 1.217 1.269 4.400 4.624 |
| VASP | supercell | hse06 | 330 eV | 71 | one point | -1 | −198.65422 | 1.353 2.627 4.430 4.887 |
